# A pull to the peak of the stress for S2: GdMnSbO5

Its self-consistent runs, the preliminary ones and those for corrections included. Energies and band edges depend on the cutoff and k-points, and different programs and functionals share no zero. A gap that is reported also takes in k-points off these meshes
| Program | Functional | Cutoff (eV) | Cell | Å³/atom | k-points | Energy (eV) | Band edges on its mesh (eV) | Pressure (GPa) | Largest force (eV/Å) |
| --- | --- | --- | --- | --- | --- | --- | --- | --- | --- |
| Our DFT code | r2scan+rvv10 (spin) | 500 | Gd4Mn4Sb4O20 | 12.129 | 14 | −90367.83399 | 12.3191 13.6322 | −0.520 | 0.0596 |
| Our DFT code | r2scan+rvv10 (spin) | 500 | Gd4Mn4Sb4O20 | 12.091 | 14 | −90367.83750 | 12.4006 13.7050 | −0.003 | 0.0035 |
| Our DFT code | r2scan+rvv10 (spin) | 500 | Gd4Mn4Sb4O20 | 12.091 | 38 | −90367.83763 | 12.4024 13.7050 | −0.003 | 0.0035 |
| Our DFT code | r2scan+rvv10 (spin) | 500 | Gd4Mn4Sb4O20 | 12.143 | 20 | −90367.81533 | 12.2962 13.6210 | −0.611 | 0.0015 |
| Our DFT code | r2scan+rvv10 (spin) | 500 | Gd4Mn4Sb4O20 | 12.267 | 20 | −90367.78453 | 12.0788 13.3857 | −2.233 | 0.0016 |
| Our DFT code | r2scan+rvv10 (spin) | 500 | Gd4Mn4Sb4O20 | 12.263 | 20 | −90367.77870 | 12.0772 13.4043 | −2.223 | 0.0023 |
| Our DFT code | r2scan+rvv10 (spin) | 500 | Gd4Mn4Sb4O20 | 12.143 | 20 | −90367.81587 | 12.2995 13.6210 | −0.596 | 0.0017 |
| Our DFT code | r2scan+rvv10 (spin) | 500 | Gd4Mn4Sb4O20 | 12.292 | 20 | −90367.49929 | 12.0646 13.3752 | −2.160 | 0.0020 |
| Our DFT code | r2scan+rvv10 (spin) | 500 | Gd4Mn4Sb4O20 | 12.306 | 20 | −90367.49966 | 12.0400 13.3493 | −2.346 | 0.0015 |
| Our DFT code | r2scan+rvv10 (spin) | 500 | Gd4Mn4Sb4O20 | 12.509 | 20 | −90366.55183 | 11.7500 13.0273 | −4.010 | 0.0113 |
| Our DFT code | r2scan+rvv10 (spin) | 500 | Gd4Mn4Sb4O20 | 12.532 | 20 | −90366.55376 | 11.7186 12.9863 | −4.280 | 0.0061 |
| Our DFT code | r2scan+rvv10 (spin) | 500 | Gd4Mn4Sb4O20 | 12.740 | 20 | −90365.70017 | 11.4230 12.7481 | −2.906 | 0.0037 |
| Our DFT code | r2scan+rvv10 (spin) | 500 | Gd4Mn4Sb4O20 | 12.832 | 20 | −90365.71679 | 11.2952 12.6062 | −3.810 | 0.0096 |
| Our DFT code | r2scan+rvv10 (spin) | 500 | Gd4Mn4Sb4O20 | 12.848 | 20 | −90365.71718 | 11.2690 12.5801 | −3.985 | 0.0063 |
| Our DFT code | r2scan+rvv10 (spin) | 500 | Gd4Mn4Sb4O20 | 12.421 | 20 | −90367.09401 | 11.8728 13.1569 | −3.430 | 0.0066 |
| Our DFT code | r2scan+rvv10 (spin) | 500 | Gd4Mn4Sb4O20 | 12.691 | 20 | −90366.21462 | 11.5218 12.8396 | −2.972 | 0.0020 |
| Our DFT code | r2scan+rvv10 (spin) | 500 | Gd4Mn4Sb4O20 | 12.719 | 20 | −90366.21712 | 11.4832 12.7941 | −3.278 | 0.0055 |
| Our DFT code | r2scan+rvv10 (spin) | 500 | Gd4Mn4Sb4O20 | 12.477 | 20 | −90366.83882 | 11.7936 13.0662 | −3.903 | 0.0084 |
| Our DFT code | r2scan+rvv10 (spin) | 500 | Gd4Mn4Sb4O20 | 12.585 | 20 | −90366.42217 | 11.6864 13.0160 | −2.169 | 0.0067 |
| Our DFT code | r2scan+rvv10 (spin) | 500 | Gd4Mn4Sb4O20 | 12.653 | 20 | −90366.43344 | 11.5905 12.9042 | −2.912 | 0.0087 |
| Our DFT code | r2scan+rvv10 (spin) | 500 | Gd4Mn4Sb4O20 | 12.659 | 20 | −90366.43352 | 11.5800 12.8927 | −2.996 | 0.0122 |
